# Thermoelectric transport: TlPd2Cl5, polymorph S7

The nominal charges in TlPd2Cl5 are Tl +1, Pd +2 and Cl -1.

Seebeck coefficient from the bands alone at 300 K, by net doping, for S7 with a gap of 2.64 eV, in μV/K (VASP, r²SCAN without spin–orbit coupling; BoltzTraP2; ± is the largest change with a tenth of the k-points left out)
| State | Carriers | 10¹⁸ per cm³ | 10¹⁹ | 10²⁰ | 10¹⁹, with the rate following the density of states |
| --- | --- | --- | --- | --- | --- |
| S7 | holes (too heavy for band transport) | +625 | +428 ± 4 | +243 | +325 |
| S7 | electrons (too heavy for band transport) | −714 | −515 ± 2 | −317 | −484 |

No power factor or zT
Neither is given for holes and electrons, since their scattering wasn't calculated.
